# Powder patterns and thermal motion: BaEuZnBr6, polymorph S271

DFT here is VASP in r²SCAN+rVV10.

The nominal charges in BaEuZnBr6 are Ba +2, Eu +2, Zn +2 and Br -1.

Conventional cell of polymorph S271 at 300 K, from DFT's static cell and the learned potential's expansion by zero-point and thermal motion together
| Space group | a (Å) | b | c | α (°) | β | γ |
| --- | --- | --- | --- | --- | --- | --- |
| P1 | 7.522 | 7.586 | 21.004 | 89.2 | 85.4 | 89.8 |

Its highest X-ray peaks from 2θ = 3.1° to 70°, simulated for a wavelength of 1.5406 Å and lines 0.12° wide, each given by the reflection that adds the most at its top, and how far the learned potential's own cell would shift that
| h k l | d (Å) | 2θ (°) | Peak's height (highest = 100) | Shift in 2θ (°) |
| --- | --- | --- | --- | --- |
| −1 1 2 | 4.657 | 19.04 | 64 | 0.07 |
| 1 1 3 | 4.385 | 20.23 | 69 | 0.05 |
| 1 1 −3 | 4.110 | 21.61 | 68 | 0.04 |
| 0 2 5 | 2.830 | 31.59 | 79 | 0.07 |
| 0 2 −5 | 2.792 | 32.03 | 78 | −0.01 |
| 2 2 0 | 2.670 | 33.53 | 100 | 0.15 |

Mean square displacements in S271 at 300 K, in the learned potential (Å²)
| Zn | Br | Ba | Eu |
| --- | --- | --- | --- |
| 0.0215 | 0.0224 | 0.0176 | 0.0188 |

Limits and warnings
Texture, absorption, anomalous scattering and diffuse scattering are left out.
The neutron pattern is the nuclei's alone, with no magnetic lines.
Neutrons are strongly absorbed by natural Eu, and that absorption is left out.
In S271 45% of the rms force at 600 K isn't harmonic, so its values at that temperature and above are rough.
For Eu in S271 41% of the rms force isn't harmonic at 300 K, so that element's motion is rough from there.
No separate long-range electric term is added to the phonons, so the splitting of longitudinal from transverse optical modes is missing at Γ and rough near it.
